# Adsorption, meant for HSE06, for F1-1: KRbV3AgO9

Its self-consistent runs, the preliminary ones and those for corrections included. Energies and band edges depend on the cutoff and k-points, and different programs and functionals share no zero. A gap that is reported also takes in k-points off these meshes
| Program | Functional | Cutoff (eV) | Cell | Å³/atom | k-points | Energy (eV) | Band edges on its mesh (eV) | Pressure (GPa) | Largest force (eV/Å) |
| --- | --- | --- | --- | --- | --- | --- | --- | --- | --- |
| Our DFT code | r2scan+rvv10 | 500 | Rb4K4Ag4V12O36 | 15.633 | 6 | −105180.61372 | 5.2575 7.4076 | −0.054 | 0.0848 |
| Our DFT code | r2scan+rvv10 | 500 | Rb4K4Ag4V12O36 | 15.626 | 6 | −105180.61521 | 5.2517 7.4112 | −0.005 | 0.0039 |
| Our DFT code | r2scan+rvv10 | 500 | Rb4K4Ag4V12O36 | 15.626 | 17 | −105180.61514 | 5.2568 7.4112 | −0.005 | 0.0039 |
| Our DFT code | r2scan+rvv10 | 500 | O36K4Ag4V12Rb4 | 48.494 | 4 | −105174.19090 | −2.5739 −0.1294 | −0.343 | 0.4997 |
| Our DFT code | r2scan+rvv10 | 500 | O36K4Ag4V12Rb4 | 48.494 | 4 | −105174.27536 | −2.5501 −0.1690 | −0.374 | 0.5870 |
| Our DFT code | r2scan+rvv10 (spin) | 500 | O36K4Ag4V12Rb4H1 | 47.699 | 4 | −105189.75025 | −0.1447 −0.0347 | −0.201 | 1.6722 |
| Our DFT code | r2scan+rvv10 (spin) | 500 | O36K4Ag4V12Rb4H1 | 47.699 | 4 | −105189.76468 | −0.2638 −0.1564 | −0.249 | 2.2122 |
| Our DFT code | r2scan+rvv10 (spin) | 500 | O36K4Ag4V12Rb4H1 | 47.699 | 4 | −105190.17131 | −1.0473 −0.1212 | −0.414 | 0.5807 |
| Our DFT code | r2scan+rvv10 (spin) | 500 | O36K4Ag4V12Rb4H1 | 47.699 | 4 | −105190.18424 | −0.9960 −0.0995 | −0.359 | 0.5949 |
| Our DFT code | r2scan+rvv10 (spin) | 500 | O36K4Ag4V12Rb4H1 | 47.699 | 5 | −105190.18395 | −0.9961 −0.0995 | −0.359 | 0.5949 |
| Our DFT code | r2scan+rvv10 | 500 | O36K4Ag4V12Rb4 | 48.494 | 5 | −105174.27508 | −2.5524 −0.1690 | −0.374 | 0.5870 |
| Our DFT code | r2scan+rvv10 | 500 | O36K4Ag4V12Rb4 | 48.494 | 4 | −105174.27527 | −2.5510 −0.1707 | −0.376 | 0.5864 |
| Our DFT code | r2scan+rvv10 | 500 | H2 | 975.000 | 1 | −31.80139 | −10.7587 0.1264 | 0.000 | 0.0089 |
